# Local structure and the atoms' vibrations: Ba2AuF7, polymorph S6

The nominal charges in Ba2AuF7 are Ba +2, Au +3 and F -1.

Local structure and the atoms' vibrations of polymorph S6: near contacts, from the learned potential's harmonic phonons
| Pair | Contacts in the primitive cell | Mean length (Å) | Static variance (Å²) | Thermal σ² at 20 K (Å²) | At 300 K | Range of lengths (Å) | Range of σ² at 300 K |
| --- | --- | --- | --- | --- | --- | --- | --- |
| Ba–F from 2.55 Å | 40 | 2.774 | 0.0247 | 0.0061 | 0.0252 | 2.548 to 2.977 | 0.0079 to 0.0591 |
| Ba–F from 3.32 Å | 4 | 3.323 | 0.0000 | 0.0110 | 0.0751 | 3.323 to 3.323 | 0.0751 to 0.0751 |
| Au–F | 8 | 1.918 | 0.0000 | 0.0016 | 0.0019 | 1.918 to 1.919 | 0.0019 to 0.0019 |

The atoms' vibrations in S6, where β is the reduced partition function ratio for a nominal isotope one unit heavier than the element's mean mass
| Element | Kinetic energy at 300 K (meV) | Mean force constant (N/m) | 1000 ln β per mass unit at 300 K | At 600 K |
| --- | --- | --- | --- | --- |
| F | 45.85 | 116 | 13.68 | 3.63 |
| Ba | 39.84 | 117 | 0.30 | 0.07 |
| Au | 42.37 | 622 | 0.70 | 0.19 |

Limits and warnings
The motion is harmonic, so the peaks are symmetric. These values have no error bar of their own. In a shaken cell the potential's harmonic forces are 0.98 times r²SCAN+rVV10's, and σ² goes as the inverse square root of that ratio when cold and as its inverse when hot.
In S6 52% of the rms force at 600 K isn't harmonic, so its values at that temperature and above are rough.
For Ba in S6 47% of the rms force isn't harmonic at 300 K, so that element's motion is rough from there.
No separate long-range electric term is added to the phonons, so the splitting of longitudinal from transverse optical modes is missing at Γ and rough near it.

Wall time and hardware
The phonons, the pair distributions and the neutron spectra together, in the learned potential, for S6 (20 atoms in the cell): 9 s on one H100 and 20 CPU cores, both shared with up to five other calculations.
